# Phonons of RbBO2 in DFT: RbCu2BO3

Calculated with VASP (r²SCAN+rVV10) and phonopy.

## The displacements

| Run | Atom | Displacement (Å) | Energy above the undisplaced cell (meV) | Restoring force over displacement (eV/Å²) | Electronic steps |
| --- | --- | --- | --- | --- | --- |
| 1 | B 1 | 0.0104 0.0060 0.0160 | 6.39 | 31.254 | 12 |
| 2 | B 1 | 0.0000 −0.0121 0.0160 | 4.99 | 24.318 | 12 |
| 3 | O 25 | 0.0104 0.0060 0.0160 | 3.55 | 17.018 | 12 |
| 4 | O 25 | −0.0104 0.0060 0.0160 | 1.25 | 5.629 | 12 |
| 5 | O 49 | 0.0104 0.0060 0.0160 | 2.91 | 14.044 | 12 |
| 6 | O 49 | 0.0000 −0.0121 0.0160 | 3.99 | 19.335 | 12 |
| 7 | Rb 73 | 0.0104 0.0060 0.0160 | 0.59 | 2.533 | 12 |
| 8 | Rb 73 | 0.0000 −0.0121 0.0160 | 0.98 | 4.236 | 12 |
| 9 | B 1 | −0.0104 −0.0060 −0.0160 | 6.37 | 31.314 | 12 |
| 10 | O 25 | −0.0104 −0.0060 −0.0160 | 3.53 | 17.152 | 12 |
| 11 | O 49 | −0.0104 −0.0060 −0.0160 | 2.95 | 14.062 | 12 |
| 12 | Rb 73 | −0.0104 −0.0060 −0.0160 | 0.66 | 2.545 | 12 |
| 13 | B 1 | 0.0000 0.0121 −0.0160 | 4.99 | 24.319 | 12 |
| 14 | O 25 | 0.0104 −0.0060 −0.0160 | 1.25 | 5.629 | 12 |
| 15 | O 49 | 0.0000 0.0121 −0.0160 | 4.00 | 19.351 | 12 |
| 16 | Rb 73 | 0.0000 0.0121 −0.0160 | 0.95 | 4.185 | 12 |

## The run that the report quotes

```
DAV:   6    -0.107026003407E+04    0.15056E-01   -0.43993E-02  1232   0.476E-01    0.110E+01
DAV:   7    -0.107025800816E+04    0.20259E-02   -0.16917E-02  1360   0.250E-01    0.514E-01
DAV:   8    -0.107025812132E+04   -0.11316E-03   -0.86666E-04  1176   0.781E-02    0.745E-01
DAV:   9    -0.107025812371E+04   -0.23895E-05   -0.46152E-04  1368   0.683E-02    0.312E-01
DAV:  10    -0.107025813255E+04   -0.88390E-05   -0.50512E-05  1048   0.250E-02    0.144E-01
DAV:  11    -0.107025814270E+04   -0.10153E-04   -0.29748E-05   968   0.143E-02    0.880E-02
DAV:  12    -0.107025814094E+04    0.17547E-05   -0.18607E-06   528   0.678E-03
   1 F= -.10702581E+04 E0= -.10702581E+04  d E =-.231799E-23
```

```
  FREE ENERGIE OF THE ION-ELECTRON SYSTEM (eV)
  ---------------------------------------------------
  free  energy   TOTEN  =     -1070.25814094 eV

  energy  without entropy=    -1070.25814094  energy(sigma->0) =    -1070.25814094
 POSITION                                       TOTAL-FORCE (eV/Angst)
 -----------------------------------------------------------------------------------
     -5.12056     -3.79077     18.23768        -0.659715     -0.228254     -0.266348
      1.44525      0.00000      5.65502         0.000764     -0.000713      0.000207
      1.44525     -0.00000     13.19504         0.000511      0.000489      0.000052
      1.44525     -0.00000     20.73507        -0.000753      0.001834      0.000290
     -0.72262      1.25162      5.65502         0.002551     -0.004591      0.000025
     -0.72262      1.25162     13.19504         0.001902     -0.000899      0.000181
     -0.72262      1.25162     20.73507         0.001642      0.003356      0.000198
      5.85363     -2.54518     18.22172         0.005990     -0.035698      0.006463
     -0.72262     -1.25162     20.73507         0.004292      0.005324      0.000565
     -0.72262      6.34198     18.22172         0.075896      0.022750      0.006700
     -0.72262     -1.25162      5.65502         0.000579     -0.000599     -0.000137
     -0.72262     -1.25162     13.19504         0.001708      0.001739     -0.000112
     -1.44525      0.00000     24.50508         0.004596     -0.001540      0.001976
      5.13100      3.79680     11.93837        -0.000600     -0.002332     -0.001134
     -1.44525      0.00000      9.42503         0.001529     -0.002053     -0.000051
     -1.44525      0.00000     16.96505         0.004772      0.003478     -0.000024
      0.72262     -1.25162     16.96505         0.003049      0.001678     -0.000065
      0.72262     -1.25162     24.50508        -0.001786      0.002453      0.004644
     -5.85363      2.54518     11.93837        -0.005908     -0.004952     -0.000890
      0.72262     -1.25162      9.42503         0.000030      0.001685     -0.000088
      0.72262     -6.34198     11.93837        -0.005693      0.000581      0.001598
      0.72262      1.25162      9.42503         0.002822     -0.000644      0.000074
      0.72262      1.25162     16.96505         0.001370      0.001932      0.000076
      0.72262      1.25162     24.50508        -0.002324     -0.006300      0.002042
      1.37947     -5.20429     11.93837         0.001549     -0.001969     -0.002263
      1.37947      2.38931      9.42503        -0.003282     -0.001279     -0.000048
      1.37947      2.38931     16.96506        -0.000138     -0.003637     -0.000766
     -5.19678     -1.40749     14.45172         0.002379      0.001095      0.000315
      1.37947     -2.38931     16.96505        -0.003665      0.000866      0.000348
      1.37947      5.20429     14.45171         0.000889     -0.000693     -0.002323
     -5.19678      1.40749     11.93837         0.001346      0.003602      0.001082
      1.37947     -2.38931      9.42503        -0.000444     -0.000571      0.000482
      3.81732     -3.79680     14.45171        -0.001405      0.000548     -0.001543
      3.81732      3.79680     11.93837         0.001738      0.001148      0.001031
     -2.75893      0.00000      9.42503         0.002060      0.002817      0.000482
     -2.75893     -0.00000     16.96505        -0.000950     -0.003044      0.001326
     -1.37947     -2.38931     20.73506        -0.003675     -0.002013     -0.002843
     -1.37947      5.20429     18.22172        -0.019700     -0.014793     -0.005328
      5.19678      1.40749     15.70838         0.000640      0.002164      0.000033
     -1.37947     -2.38931     13.19504        -0.000564      0.000869      0.001546
     -1.37947     -5.20429     15.70839        -0.000934      0.002710      0.002154
     -1.37947      2.38931     13.19504        -0.000413     -0.001035     -0.002441
     -1.37947      2.38931     20.73507         0.000414     -0.003715      0.000739
      5.19678     -1.40749     18.22173         0.002862      0.004778     -0.005282
     -3.81732     -3.79680     18.22172         0.412053      0.034723      0.093992
     -3.81732      3.79680     15.70838        -0.002768     -0.000932     -0.001287
      2.75893     -0.00000     13.19504        -0.002181     -0.000752      0.000013
      2.75893     -0.00000     20.73507        -0.001153     -0.000439      0.000169
      1.38095      0.00000     24.50508         0.004021      0.001431     -0.002995
     -5.19530      3.79680     11.93837         0.006280      0.001606     -0.004142
      1.38095      0.00000      9.42503         0.001206     -0.000715      0.000067
      1.38095     -0.00000     16.96505         0.001429     -0.002421      0.000059
     -0.69047     -1.19594     16.96505        -0.004475     -0.003533      0.000345
     -0.69047     -1.19594     24.50508        -0.002572     -0.001561     -0.003096
      5.88578      2.60086     11.93837         0.000796     -0.000668      0.001853
     -0.69047     -1.19594      9.42503        -0.002091     -0.001351      0.000160
     -0.69047     -6.39766     11.93837         0.002611      0.003753      0.000659
     -0.69047      1.19594      9.42503        -0.002927      0.003914     -0.000156
     -0.69047      1.19594     16.96505        -0.003232     -0.000307     -0.000154
     -0.69047      1.19594     24.50508        -0.000630      0.003855     -0.001388
      5.19530     -3.79680     18.22172        -0.016376      0.020567      0.001085
     -1.38095      0.00000      5.65502        -0.002598      0.002482      0.000051
     -1.38095     -0.00000     13.19504        -0.002984      0.000132      0.000068
     -1.38095     -0.00000     20.73507        -0.004396     -0.003381     -0.000992
      0.69047      1.19594      5.65502        -0.000667      0.003221     -0.000442
      0.69047      1.19594     13.19504         0.000507      0.002095     -0.000094
      0.69047      1.19594     20.73507         0.001342     -0.000051      0.000402
     -5.88578     -2.60086     18.22172         0.071056      0.047265      0.081164
      0.69047     -1.19594     20.73507        -0.002103     -0.004269     -0.000234
      0.69047      6.39766     18.22172         0.121885      0.130936      0.082053
      0.69047     -1.19594      5.65502         0.000404     -0.002307     -0.000049
      0.69047     -1.19594     13.19504        -0.000434     -0.003252     -0.000125
     -0.80528     -3.79680     18.22172         0.011142      0.000569     -0.000502
     -0.80528      3.79680     15.70838         0.004137      0.004056      0.002420
     -0.80528      3.79680     23.24841         0.003145      0.000425     -0.000826
     -0.80528     -3.79680     10.68170         0.002575      0.000249     -0.001464
     -2.88548     -2.59579     15.70838        -0.004630      0.002949     -0.004779
     -2.88548     -2.59579     23.24841        -0.001182      0.003270      0.002044
      3.69077      1.20101     10.68170        -0.000341      0.003068     -0.002547
      3.69077      1.20101     18.22172        -0.002558      0.001841     -0.000584
      3.69077     -1.20101     23.24841        -0.002021     -0.003749     -0.001173
     -2.88548      2.59579     10.68170         0.004074     -0.009762      0.008043
     -2.88548      2.59579     18.22173         0.000576     -0.000445     -0.000607
      3.69077     -1.20101     15.70839        -0.000004     -0.004160      0.000039
      0.80528     -3.79680     14.45171        -0.002100     -0.000705      0.000595
      0.80528      3.79680     11.93837        -0.002112     -0.000527      0.001444
      0.80528      3.79680     19.47839        -0.006341      0.004036     -0.002670
      0.80528     -3.79680      6.91169        -0.004889     -0.001028      0.000002
      2.88548      2.59579      6.91169         0.006140     -0.002309      0.001670
      2.88548      2.59579     14.45171         0.002032     -0.002315      0.000356
     -3.69077     -1.20101     11.93837         0.001234     -0.002760      0.000010
     -3.69077     -1.20101     19.47840         0.007553      0.015453      0.006263
      2.88548     -2.59579     19.47839         0.003272      0.002246     -0.000514
     -3.69077      1.20101      6.91169        -0.009668      0.005297      0.000584
     -3.69077      1.20101     14.45171         0.000524      0.003406      0.000817
      2.88548     -2.59579     11.93837         0.001506      0.004283      0.001452
 -----------------------------------------------------------------------------------
    total drift:                               -0.000331      0.000078      0.000093
```

## Frequencies at the wave vectors that the supercell holds, in THz

(0.250, −0.250, −0.250): 1.58 1.58 1.70 1.70 1.88 1.92 2.24 2.33 2.33 2.37 2.48 2.48 2.59 2.59 2.64 2.86 2.86 3.43 3.79 3.81 3.81 4.00 4.00 4.00 4.17 4.17 4.63 4.63 4.63 5.20 5.20 5.28 5.68 5.68 6.05 6.86 11.31 11.31 11.53 11.53 14.11 14.11 14.16 14.16 18.08 18.12 18.13 18.28 21.04 21.04 21.30 21.30 21.84 22.60 23.06 23.08 28.42 28.42 28.51 28.51 31.63 31.63 35.63 35.63 36.72 36.72 42.12 42.12 43.24 43.24 45.15 45.69

(0.500, 0.500, 0.500): 1.65 1.65 1.65 1.65 1.70 1.70 2.03 2.03 2.37 2.37 2.37 2.37 3.04 3.04 3.04 3.04 3.27 3.27 4.00 4.00 4.02 4.02 4.02 4.02 4.18 4.18 4.18 4.18 4.69 4.69 5.66 5.66 5.66 5.66 6.19 6.19 11.38 11.38 11.38 11.38 14.16 14.16 14.16 14.16 18.12 18.12 18.20 18.20 21.18 21.18 21.18 21.18 22.24 22.24 23.06 23.06 28.44 28.44 28.44 28.44 31.63 31.63 36.29 36.29 36.29 36.29 42.67 42.67 42.67 42.67 45.30 45.30

Further known sources of error: the phonons' missing dipole–dipole term.
